# The single-layer calculation for F1-1: ZrTa2In3F23

Its self-consistent runs, the preliminary ones and those for corrections included. Energies and band edges depend on the cutoff and k-points, and different programs and functionals share no zero. A gap that is reported also takes in k-points off these meshes
| Program | Functional | Cutoff (eV) | Cell | Å³/atom | k-points | Energy (eV) | Band edges on its mesh (eV) | Pressure (GPa) | Largest force (eV/Å) |
| --- | --- | --- | --- | --- | --- | --- | --- | --- | --- |
| Our DFT code | r2scan+rvv10 | 500 | In6Zr2Ta4F46 | 14.103 | 16 | −119101.77503 | 1.3318 6.9331 | −0.322 | 0.1918 |
| Our DFT code | r2scan+rvv10 | 500 | In6Zr2Ta4F46 | 25.636 | 8 | −119101.10428 | −3.5136 1.8466 | −0.153 | 0.6667 |
| Our DFT code | r2scan+rvv10 | 500 | In6Zr2Ta4F46 | 25.636 | 8 | −119101.15494 | −3.8611 1.7693 | 0.033 | 0.0098 |
| Our DFT code | r2scan+rvv10 | 500 | In6Zr2Ta4F46 | 25.841 | 8 | −119101.14898 | −3.9283 1.7123 | −0.030 | 0.0028 |
| Our DFT code | r2scan+rvv10 | 500 | In6Zr2Ta4F46 | 25.841 | 8 | −119101.15491 | −3.9003 1.7079 | −0.054 | 0.0028 |
| Our DFT code | r2scan+rvv10 | 500 | In6Zr2Ta4F46 | 25.635 | 8 | −119101.15276 | −3.8760 1.7737 | 0.039 | 0.0033 |
| Our DFT code | r2scan+rvv10 | 500 | In6Zr2Ta4F46 | 26.066 | 8 | −119101.14575 | −3.9747 1.6446 | −0.122 | 0.0039 |
| Our DFT code | r2scan+rvv10 | 500 | In6Zr2Ta4F46 | 14.103 | 16 | −119101.77092 | 1.3327 6.9317 | −0.316 | 0.1850 |
| Our DFT code | r2scan+rvv10 | 500 | In6Zr2Ta4F46 | 14.103 | 16 | −119101.77122 | 1.3317 6.9327 | −0.331 | 0.1781 |
| Our DFT code | r2scan+rvv10 | 500 | In6Zr2Ta4F46 | 14.014 | 16 | −119101.62203 | 1.4118 7.0062 | −0.238 | 0.6738 |
| Our DFT code | r2scan+rvv10 | 500 | In6Zr2Ta4F46 | 14.236 | 16 | −119101.75493 | 1.2204 6.8262 | −0.371 | 0.2039 |
| Our DFT code | r2scan+rvv10 | 500 | In6Zr2Ta4F46 | 14.141 | 16 | −119101.64869 | 1.3031 6.9030 | −0.310 | 0.5257 |
| Our DFT code | r2scan+rvv10 | 500 | In6Zr2Ta4F46 | 14.049 | 16 | −119101.45918 | 1.3921 6.9745 | −0.153 | 0.7782 |
| Our DFT code | r2scan+rvv10 | 500 | In6Zr2Ta4F46 | 14.241 | 16 | −119101.53594 | 1.2285 6.8212 | −0.273 | 0.6200 |
| Our DFT code | r2scan+rvv10 | 500 | In6Zr2Ta4F46 | 14.341 | 16 | −119101.54276 | 1.1453 6.7430 | −0.309 | 0.5546 |
| Our DFT code | r2scan+rvv10 | 500 | In6Zr2Ta4F46 | 26.066 | 8 | −119101.14575 | −3.9747 1.6446 | −0.122 | 0.0038 |
| Our DFT code | r2scan+rvv10 | 500 | In6Zr2Ta4F46 | 26.066 | 8 | −119101.14575 | −3.9747 1.6446 |  |  |
| Our DFT code | r2scan+rvv10 | 500 | In6Zr2Ta4F46 | 26.066 | 19 | −119101.14555 | −3.9744 1.6439 | −0.121 | 0.0036 |
